# Excerpts of the DFT runs: Al2ZnW3O13

Calculated with VASP (r²SCAN+rVV10).

The nominal charges in Al2ZnW3O13 are Al +3, Zn +2, W +6 and O -2.

VASP, the last line of OSZICAR for every state that had DFT:
polymorph F2, state F2-1, 38 atoms: 1 F= -.60772294E+03 E0= -.60772294E+03  d E =-.334141E-41
    E0 / atoms = -607.72294 / 38 = -15.99271 eV
polymorph F3, state F3-2, 38 atoms: 1 F= -.60757472E+03 E0= -.60757472E+03  d E =-.164337E-56
    E0 / atoms = -607.57472 / 38 = -15.98881 eV
polymorph S12, state S12, 38 atoms: 1 F= -.60757120E+03 E0= -.60757120E+03  d E =-.584165E-30
    E0 / atoms = -607.57120 / 38 = -15.98872 eV
polymorph F1, state F1-1, 19 atoms: 1 F= -.30377125E+03 E0= -.30377125E+03  d E =-.240677E-38
    E0 / atoms = -303.77125 / 19 = -15.98796 eV
polymorph S4, state S4, 38 atoms: 1 F= -.60753167E+03 E0= -.60753167E+03  d E =-.122673E-48
    E0 / atoms = -607.53167 / 38 = -15.98768 eV
polymorph F3, state F3-1, 38 atoms: 1 F= -.60750616E+03 E0= -.60750616E+03  d E =-.337039E-38
    E0 / atoms = -607.50616 / 38 = -15.98700 eV
polymorph S13, state S13, 19 atoms: 1 F= -.30373341E+03 E0= -.30373341E+03  d E =-.226098E-67
    E0 / atoms = -303.73341 / 19 = -15.98597 eV
polymorph S5, state S5, 38 atoms: 1 F= -.60745269E+03 E0= -.60745269E+03  d E =-.506432E-32
    E0 / atoms = -607.45269 / 38 = -15.98560 eV
polymorph S5, state S7, 38 atoms: 1 F= -.60744999E+03 E0= -.60744999E+03  d E =-.100690E-14
    E0 / atoms = -607.44999 / 38 = -15.98553 eV
polymorph S19, state S19, 38 atoms: 1 F= -.60737618E+03 E0= -.60737618E+03  d E =-.658874E-40
    E0 / atoms = -607.37618 / 38 = -15.98358 eV
polymorph F1, state F1-2, 57 atoms: 1 F= -.91096019E+03 E0= -.91096019E+03  d E =-.375514E-13
    E0 / atoms = -910.96019 / 57 = -15.98176 eV
polymorph S39, state S39, 57 atoms: 1 F= -.91064821E+03 E0= -.91064821E+03  d E =-.879359E-23
    E0 / atoms = -910.64821 / 57 = -15.97628 eV
polymorph F1, state F1-SQS, 57 atoms: 1 F= -.91052447E+03 E0= -.91052447E+03  d E =-.793411E-13
    E0 / atoms = -910.52447 / 57 = -15.97411 eV
polymorph S162, state S162, 19 atoms: 1 F= -.30316838E+03 E0= -.30316838E+03  d E =-.641693E-17
    E0 / atoms = -303.16838 / 19 = -15.95623 eV
polymorph S202, state S202, 38 atoms: 1 F= -.60596591E+03 E0= -.60596591E+03  d E =-.171056E-51
    E0 / atoms = -605.96591 / 38 = -15.94647 eV
polymorph S244, state S244, 38 atoms: 1 F= -.60590114E+03 E0= -.60590114E+03  d E =-.318158E-55
    E0 / atoms = -605.90114 / 38 = -15.94477 eV
The same for the competing phases that are in no reaction up to 1200 K:
O4WZn, 12 atoms: 1 F= -.19561149E+03 E0= -.19561149E+03  d E =-.254523E-16
    E0 / atoms = -195.61149 / 12 = -16.30096 eV
Al2O12W3, 68 atoms: 1 F= -.11444050E+04 E0= -.11444050E+04  d E =-.276861E-52
    E0 / atoms = -1144.40500 / 68 = -16.82949 eV

VASP's OSZICAR for state F2-1:
       N       E                     dE             d eps       ncg     rms          rms(c)
DAV:   1    -0.607886757868E+03   -0.60789E+03   -0.94959E+00 15720   0.294E+01    0.103E+02
DAV:   2    -0.607723364168E+03    0.16339E+00   -0.92711E-01 16304   0.241E+01    0.644E+01
DAV:   3    -0.607774759168E+03   -0.51395E-01   -0.19624E-01 17144   0.751E+00    0.200E+00
DAV:   4    -0.607719990011E+03    0.54769E-01   -0.73893E-02 17024   0.424E+00    0.463E-01
DAV:   5    -0.607722818665E+03   -0.28287E-02   -0.21047E-02 15840   0.596E-01    0.143E+00
DAV:   6    -0.607722726856E+03    0.91809E-04   -0.13234E-03 16944   0.294E-01    0.720E-01
DAV:   7    -0.607722897110E+03   -0.17025E-03   -0.80904E-04 16552   0.158E-01    0.223E-01
DAV:   8    -0.607722935632E+03   -0.38521E-04   -0.64980E-05 11360   0.143E-01    0.441E-02
DAV:   9    -0.607722940488E+03   -0.48563E-05   -0.43828E-05  8960   0.541E-02
   1 F= -.60772294E+03 E0= -.60772294E+03  d E =-.334141E-41

VASP's OUTCAR for state F2-1, positions and forces, with the atoms in the order O O O O O O O O O O O O O O O O O O O O O O O O O O Al Al Al Al Zn Zn W W W W W W:
 POSITION                                       TOTAL-FORCE (eV/Angst)
 -----------------------------------------------------------------------------------
      4.38115      4.62303      1.33926         0.011685      0.007270      0.023262
      3.83797      1.30274      8.11720        -0.010028      0.018001     -0.008032
      9.72193      5.88479      8.18224         0.003270      0.014918     -0.035263
      7.18008      5.11059      8.34182        -0.009615     -0.011474     -0.009928
      0.99670      0.81966      1.12106         0.003995      0.010423      0.005953
      9.29389      6.45562      1.23138        -0.012006     -0.003159      0.023021
      5.17460      2.74215      6.15287        -0.012242     -0.009622      0.003613
      2.66503      0.41707      3.20932        -0.005343      0.003795     -0.017605
      5.13124      1.37070      3.34922        -0.009396     -0.003392     -0.006654
     10.31917      4.50972      5.99050         0.006603      0.004451      0.004926
      5.60360      5.46287      6.22591        -0.003166     -0.001760      0.011436
      3.15765      3.24413      3.34655        -0.004131     -0.001045     -0.004353
      6.26297      2.67311      1.15290         0.003781      0.000665      0.000021
      8.73185      3.49960      1.22986         0.011459     -0.020115      0.008548
      6.83111      5.45556      1.12405         0.002998      0.001902      0.003491
      4.96138      6.90942      8.34805        -0.001844      0.000621      0.002980
      6.82454      2.46536      8.14428        -0.011540      0.022696     -0.006615
      9.28759      3.24285      8.29152        -0.002630      0.003214     -0.002770
      5.81972      3.89033      3.64458        -0.000398     -0.018235      0.000601
      8.54683      5.11019      3.63321        -0.014061      0.016783     -0.014876
      7.28143      0.69526      5.79255         0.024307     -0.017865      0.005730
      2.54086      2.13537      5.74401         0.010876      0.004322      0.007485
      8.19288      2.35251      3.70101         0.006251     -0.001471     -0.010202
      7.72028      3.79076      5.84555        -0.005218     -0.001938      0.021062
      4.54086      4.18545      8.02293         0.006009     -0.017305      0.002747
      3.63527      1.79656      1.39545        -0.005924     -0.009173      0.003405
      5.18234      5.75950      0.13111        -0.000765      0.001439     -0.000709
      9.22599      3.69347      4.70566         0.016114     -0.010135      0.004339
      6.63897      1.11989      0.15372         0.007408      0.002338      0.001317
      7.35132      3.96283      0.11310        -0.012468     -0.006207      0.005171
      6.39649      2.06291      4.65365        -0.000999     -0.001499     -0.001366
      5.67334      6.86130      4.96960        -0.006516      0.001319     -0.000391
      1.92779      2.06560      2.16080         0.010629      0.009677     -0.008666
      6.45389      3.87506      7.09652        -0.007187      0.002290      0.017948
      7.98983      6.30767      2.44017         0.017771      0.014802     -0.011266
      4.85123      3.23845      2.34503        -0.015624     -0.000342     -0.022457
      3.46351      2.76716      7.20602         0.019720      0.000125     -0.004468
     11.12353      5.94094      7.10200        -0.011777     -0.006316      0.008568
 -----------------------------------------------------------------------------------
    total drift:                               -0.002651      0.001873     -0.001508
